# A search under pressure: BeXe5Cl12

DFT here is VASP in r²SCAN+rVV10.

P1 at 20 GPa, as DFT relaxed it:
P1; a 3.425, b 3.425, c 31.222, α 91.9, β 91.9, γ 99.1
Be 0.305 0.113 0.606
Xe 0.928 0.237 0.977
Xe 0.098 0.407 0.803
Xe 0.498 0.807 0.327
Xe 0.014 0.323 0.410
Xe 0.215 0.524 0.152
Cl 0.675 0.984 0.869
Cl 0.351 0.660 0.911
Cl 0.274 0.587 0.695
Cl 0.629 0.938 0.737
Cl 0.309 0.600 0.573
Cl 0.818 0.108 0.639
Cl 0.480 0.789 0.476
Cl 0.830 0.144 0.518
Cl 0.678 0.987 0.218
Cl 0.033 0.342 0.260
Cl 0.397 0.707 0.043
Cl 0.752 0.061 0.085
Be has 4 Cl at 1.99–2.01 Å; Xe has 4 or 8 Cl at 2.85–3.34 Å; Cl–Cl contacts of 1.99–2.00 Å.

VASP's OSZICAR for P1 at 20 GPa, and the stress from its OUTCAR, to which the script adds a correction for the finite basis (the Pulay stress):
       N       E                     dE             d eps       ncg     rms          rms(c)
DAV:   1    -0.187994117295E+03   -0.18799E+03   -0.37674E+00  4706   0.888E+00    0.272E+00
DAV:   2    -0.188006173303E+03   -0.12056E-01   -0.21977E-01  4984   0.175E+00    0.157E+00
DAV:   3    -0.187998638068E+03    0.75352E-02   -0.27864E-02  5888   0.945E-01    0.558E-01
DAV:   4    -0.188002124386E+03   -0.34863E-02   -0.32475E-02  4912   0.523E-01    0.279E-01
DAV:   5    -0.188001478269E+03    0.64612E-03   -0.11374E-03  5144   0.134E-01    0.170E-01
DAV:   6    -0.188001263139E+03    0.21513E-03   -0.10906E-03  5032   0.107E-01    0.407E-02
DAV:   7    -0.188001274845E+03   -0.11706E-04   -0.16538E-04  5376   0.480E-02    0.269E-02
DAV:   8    -0.188001279158E+03   -0.43137E-05   -0.30737E-05  4552   0.164E-02
   1 F= -.18800128E+03 E0= -.18800128E+03  d E =-.113929E-16
  in kB     200.02052   200.12845   199.56995     0.19702    -0.14011    -0.12804
  external pressure =      199.91 kB  Pullay stress =        0.00 kB

P2 at 20 GPa, as DFT relaxed it:
P1; a 3.420, b 3.431, c 31.254, α 91.8, β 91.9, γ 99.0
Be 0.747 0.900 0.551
Xe 0.337 0.992 0.006
Xe 0.058 0.714 0.832
Xe 0.775 0.433 0.657
Xe 0.902 0.554 0.355
Xe 0.616 0.269 0.181
Cl 0.520 0.175 0.898
Cl 0.874 0.529 0.940
Cl 0.241 0.898 0.723
Cl 0.594 0.251 0.765
Cl 0.722 0.388 0.519
Cl 0.258 0.913 0.585
Cl 0.481 0.131 0.421
Cl 0.162 0.806 0.463
Cl 0.078 0.731 0.247
Cl 0.432 0.084 0.289
Cl 0.799 0.453 0.073
Cl 0.153 0.807 0.115
Be has 4 Cl at 1.99–2.01 Å; Xe has 6 or 8 Cl at 2.84–3.34 Å; Cl–Cl contacts of 1.99–2.00 Å.

VASP's OSZICAR for P2 at 20 GPa, and the stress from its OUTCAR, to which the script adds a correction for the finite basis (the Pulay stress):
       N       E                     dE             d eps       ncg     rms          rms(c)
DAV:   1    -0.187988208873E+03   -0.18799E+03   -0.37840E+00  4652   0.882E+00    0.272E+00
DAV:   2    -0.188001010572E+03   -0.12802E-01   -0.20175E-01  5072   0.169E+00    0.159E+00
DAV:   3    -0.187994486100E+03    0.65245E-02   -0.28065E-02  5640   0.933E-01    0.564E-01
DAV:   4    -0.187997797556E+03   -0.33115E-02   -0.29876E-02  5144   0.518E-01    0.271E-01
DAV:   5    -0.187997211846E+03    0.58571E-03   -0.94663E-04  5152   0.129E-01    0.172E-01
DAV:   6    -0.187996983245E+03    0.22860E-03   -0.11550E-03  5080   0.116E-01    0.409E-02
DAV:   7    -0.187997003364E+03   -0.20119E-04   -0.20211E-04  5272   0.510E-02    0.300E-02
DAV:   8    -0.187997007686E+03   -0.43221E-05   -0.25936E-05  4600   0.150E-02
   1 F= -.18799701E+03 E0= -.18799701E+03  d E =-.638994E-21
  in kB     198.58971   198.75524   198.76342     0.21795     0.08724     0.07798
  external pressure =      198.70 kB  Pullay stress =        0.00 kB

P3 at 20 GPa, as DFT relaxed it:
P1; a 5.474, b 9.340, c 14.456, α 79.4, β 87.2, γ 89.8
Be 0.503 0.019 0.655
Be 0.080 0.881 0.552
Xe 0.030 0.914 0.205
Xe 0.397 0.849 0.024
Xe 0.769 0.785 0.846
Xe 0.635 0.981 0.378
Xe 0.521 0.413 0.200
Xe 0.897 0.347 0.024
Xe 0.808 0.456 0.782
Xe 0.283 0.273 0.848
Xe 0.215 0.379 0.610
Xe 0.159 0.487 0.378
Cl 0.103 0.809 0.439
Cl 0.099 0.574 0.145
Cl 0.741 0.637 0.317
Cl 0.180 0.628 0.908
Cl 0.824 0.689 0.081
Cl 0.433 0.619 0.716
Cl 0.974 0.006 0.968
Cl 0.118 0.725 0.670
Cl 0.480 0.669 0.500
Cl 0.769 0.548 0.551
Cl 0.729 0.881 0.606
Cl 0.465 0.751 0.255
Cl 0.594 0.315 0.434
Cl 0.602 0.074 0.145
Cl 0.232 0.140 0.321
Cl 0.692 0.119 0.907
Cl 0.328 0.185 0.080
Cl 0.320 0.949 0.777
Cl 0.458 0.512 0.970
Cl 0.657 0.202 0.674
Cl 0.882 0.203 0.485
Cl 0.282 0.055 0.549
Cl 0.982 0.079 0.727
Cl 0.954 0.255 0.258
Be has 4 Cl at 1.88–2.05 Å; Xe has 2 to 11 Cl at 2.66–3.53 Å; Cl–Cl contacts of 1.99–2.29 Å.

VASP's OSZICAR for P3 at 20 GPa, and the stress from its OUTCAR, to which the script adds a correction for the finite basis (the Pulay stress):
       N       E                     dE             d eps       ncg     rms          rms(c)
DAV:   1    -0.375343526729E+03   -0.37534E+03   -0.75024E+00  4984   0.895E+00    0.406E+00
DAV:   2    -0.375365014328E+03   -0.21488E-01   -0.40437E-01  5552   0.167E+00    0.229E+00
DAV:   3    -0.375353434829E+03    0.11579E-01   -0.57358E-02  6224   0.809E-01    0.106E+00
DAV:   4    -0.375358052478E+03   -0.46176E-02   -0.46579E-02  5696   0.488E-01    0.387E-01
DAV:   5    -0.375357512562E+03    0.53992E-03   -0.31128E-03  5376   0.152E-01    0.222E-01
DAV:   6    -0.375357343334E+03    0.16923E-03   -0.13960E-03  5544   0.883E-02    0.718E-02
DAV:   7    -0.375357354341E+03   -0.11007E-04   -0.18371E-04  5784   0.346E-02    0.283E-02
DAV:   8    -0.375357364927E+03   -0.10586E-04   -0.53573E-05  5248   0.176E-02
   1 F= -.37535736E+03 E0= -.37535736E+03  d E =-.324389E-11
  in kB     199.97807   199.78303   200.08226     0.18049     0.00434    -0.04248
  external pressure =      199.95 kB  Pullay stress =        0.00 kB

S2 at 20 GPa, as DFT relaxed it:
P1; a 4.595, b 10.938, c 15.023, α 98.2, β 92.3, γ 98.1
Be 0.668 0.517 0.509
Be 0.169 0.519 0.513
Xe 0.988 0.858 0.619
Xe 0.873 0.080 0.135
Xe 0.491 0.062 0.745
Xe 0.812 0.179 0.402
Xe 0.004 0.399 0.117
Xe 0.413 0.463 0.741
Xe 0.465 0.580 0.285
Xe 0.336 0.975 0.266
Xe 0.913 0.955 0.882
Xe 0.336 0.849 0.027
Cl 0.369 0.373 0.518
Cl 0.901 0.479 0.406
Cl 0.939 0.557 0.616
Cl 0.465 0.663 0.503
Cl 0.562 0.978 0.534
Cl 0.240 0.055 0.480
Cl 0.450 0.437 0.973
Cl 0.569 0.587 0.068
Cl 0.656 0.194 0.956
Cl 0.810 0.340 0.810
Cl 0.080 0.696 0.200
Cl 0.534 0.754 0.715
Cl 0.765 0.673 0.901
Cl 0.773 0.792 0.154
Cl 0.121 0.250 0.860
Cl 0.323 0.163 0.034
Cl 0.201 0.726 0.795
Cl 0.060 0.564 0.936
Cl 0.059 0.771 0.407
Cl 0.750 0.859 0.358
Cl 0.089 0.180 0.657
Cl 0.772 0.266 0.609
Cl 0.590 0.311 0.227
Cl 0.256 0.279 0.306
Be has 4 Cl at 1.94–1.97 Å; Xe has 4 to 8 Cl at 2.67–3.45 Å; Cl–Cl contacts of 1.98–2.03 Å.

VASP's OSZICAR for S2 at 20 GPa, and the stress from its OUTCAR, to which the script adds a correction for the finite basis (the Pulay stress):
       N       E                     dE             d eps       ncg     rms          rms(c)
DAV:   1    -0.375556199133E+03   -0.37556E+03   -0.74998E+00  4224   0.879E+00    0.399E+00
DAV:   2    -0.375577737212E+03   -0.21538E-01   -0.24432E-01  4936   0.121E+00    0.228E+00
DAV:   3    -0.375575730192E+03    0.20070E-02   -0.39331E-02  5088   0.590E-01    0.735E-01
DAV:   4    -0.375578147218E+03   -0.24170E-02   -0.14737E-02  4832   0.285E-01    0.242E-01
DAV:   5    -0.375577867430E+03    0.27979E-03   -0.47968E-04  4984   0.714E-02    0.156E-01
DAV:   6    -0.375577784984E+03    0.82446E-04   -0.80288E-04  4704   0.706E-02    0.357E-02
DAV:   7    -0.375577802616E+03   -0.17632E-04   -0.12875E-04  4640   0.284E-02    0.246E-02
DAV:   8    -0.375577805881E+03   -0.32645E-05   -0.60910E-06  2672   0.748E-03
   1 F= -.37557781E+03 E0= -.37557781E+03  d E =-.338211E-17
  in kB     200.08864   199.77904   199.51610    -0.02271    -0.05351     0.14906
  external pressure =      199.79 kB  Pullay stress =        0.00 kB

Xe at 20 GPa, as DFT relaxed it:
P63/mmc; a 3.498, b 3.498, c 5.716, α 90.0, β 90.0, γ 120.0
Xe 2c 0.333 0.667 0.250
Xe has 12 neighbours at 3.50 Å.

VASP's OSZICAR for Xe at 20 GPa, and the stress from its OUTCAR, to which the script adds a correction for the finite basis (the Pulay stress):
       N       E                     dE             d eps       ncg     rms          rms(c)
DAV:   1    -0.451710905768E+02   -0.45171E+02   -0.45092E-01  3744   0.327E+00    0.671E-01
DAV:   2    -0.451716144440E+02   -0.52387E-03   -0.60698E-03  3984   0.377E-01    0.431E-01
DAV:   3    -0.451719703197E+02   -0.35588E-03   -0.99873E-04  3784   0.170E-01    0.251E-02
DAV:   4    -0.451719656321E+02    0.46876E-05   -0.47203E-05  4000   0.280E-02    0.164E-02
DAV:   5    -0.451719778873E+02   -0.12255E-04   -0.82786E-06  3808   0.146E-02    0.157E-03
DAV:   6    -0.451719775411E+02    0.34624E-06   -0.11765E-07  3160   0.174E-03
   1 F= -.45171978E+02 E0= -.45171978E+02  d E =-.533269E-12
  in kB     199.60169   199.60169   200.28408     0.00000     0.00000    -0.00000
  external pressure =      199.83 kB  Pullay stress =        0.00 kB

Cl at 20 GPa, as DFT relaxed it:
Cmce; a 5.208, b 3.456, c 7.436, α 90.0, β 90.0, γ 90.0
Cl 8f 0.500 0.152 0.115
Cl–Cl contacts of 2.01 Å.

VASP's OSZICAR for Cl at 20 GPa, and the stress from its OUTCAR, to which the script adds a correction for the finite basis (the Pulay stress):
       N       E                     dE             d eps       ncg     rms          rms(c)
DAV:   1    -0.223808602346E+02   -0.22381E+02   -0.80428E-01  8060   0.635E+00    0.125E+00
DAV:   2    -0.223810476986E+02   -0.18746E-03   -0.19005E-02  9672   0.867E-01    0.838E-01
DAV:   3    -0.223813410371E+02   -0.29334E-03   -0.34601E-03  8784   0.376E-01    0.101E-01
DAV:   4    -0.223813514329E+02   -0.10396E-04   -0.69426E-04  8784   0.148E-01    0.395E-02
DAV:   5    -0.223813500715E+02    0.13615E-05   -0.41612E-05 10212   0.353E-02    0.296E-02
DAV:   6    -0.223813510602E+02   -0.98873E-06   -0.60051E-06  8640   0.147E-02
   1 F= -.22381351E+02 E0= -.22381351E+02  d E =-.289973E-13
  in kB     198.06484   197.53799   198.69208     0.00000     0.00000     0.00000
  external pressure =      198.10 kB  Pullay stress =        0.00 kB

BeCl2 at 20 GPa, as DFT relaxed it:
P42/nmc (origin choice 1); a 3.103, b 3.103, c 8.952, α 90.0, β 90.0, γ 90.0
Be 2b 0.000 0.000 0.500
Cl 4d 0.000 0.500 0.132
Be has 4 Cl at 1.95 Å.

VASP's OSZICAR for BeCl2 at 20 GPa, and the stress from its OUTCAR, to which the script adds a correction for the finite basis (the Pulay stress):
       N       E                     dE             d eps       ncg     rms          rms(c)
DAV:   1    -0.403431575070E+02   -0.40343E+02   -0.10973E+00  1616   0.690E+00    0.182E+00
DAV:   2    -0.403441272582E+02   -0.96975E-03   -0.25236E-02  1920   0.932E-01    0.107E+00
DAV:   3    -0.403440033421E+02    0.12392E-03   -0.84296E-03  1728   0.484E-01    0.199E-01
DAV:   4    -0.403440793359E+02   -0.75994E-04   -0.10183E-03  1840   0.172E-01    0.886E-02
DAV:   5    -0.403440440460E+02    0.35290E-04   -0.69678E-05  1824   0.461E-02    0.317E-02
DAV:   6    -0.403440317159E+02    0.12330E-04   -0.52033E-05  1856   0.324E-02    0.104E-02
DAV:   7    -0.403440325078E+02   -0.79189E-06   -0.41221E-06  1792   0.105E-02
   1 F= -.40344033E+02 E0= -.40344033E+02  d E =-.678928E-16
  in kB     198.42725   198.42725   198.64597     0.00000     0.00000     0.00000
  external pressure =      198.50 kB  Pullay stress =        0.00 kB
